# Inelastic neutron scattering: MnSn4HN3, polymorph S1686

The nominal charges in MnSn4HN3 are Mn +2, Sn +2, H -1 and N -3.

Inelastic neutron scattering of polymorph S1686: peaks of a powder's coherent one-phonon spectrum at 20 K, from the learned potential's phonons, averaged over Q from 2 to 10 1/Å
A peak is a bin, 1.29 meV wide, that stands over three combined standard errors above the dip between it and any higher one. The search starts after the first bin that lies wholly above 0.1 THz, and at most the ten highest are listed. The spectrum is highest at 1.9 meV, with S = 0.4561 ±0.0181, but that bin doesn't pass this test, so the table omits it.
| Energy (meV) | THz | S (fm² per meV and atom) | Standard error of S over ten batches of directions |
| --- | --- | --- | --- |
| 4.5 | 1.09 | 0.2956 | ±0.0097 |
| 8.4 | 2.03 | 0.3530 | ±0.0071 |
| 11.0 | 2.66 | 0.3490 | ±0.0082 |
| 14.9 | 3.60 | 0.1289 | ±0.0035 |
| 43.3 | 10.48 | 0.0348 | ±0.0020 |
| 47.2 | 11.42 | 0.0876 | ±0.0028 |
| 52.4 | 12.67 | 0.1163 | ±0.0027 |
| 58.9 | 14.23 | 0.1796 | ±0.0038 |
| 93.8 | 22.68 | 0.0459 | ±0.0013 |
| 104.2 | 25.18 | 0.0350 | ±0.0011 |

Limits and warnings
The bars cover the sampling alone. Incoherent scattering, absorption, scattering by several phonons and the modes' widths are left out, as is which Q and E an instrument can reach.
For these phonons DFT's structure of S1686 was relaxed afresh in the learned potential, which changed it by 1.5% in volume and up to 0.45 Å in an atom's place. The phonons are those of the result, which can differ from the search's structure too.
With the force constants interpolated between the supercell's own wave vectors, S1686 has imaginary modes down to 0.37i THz, which are left out of any sum that meets them. At q = (1/2, 1/2, 0) in the conventional cell's reciprocal axes, interpolation gives 0.37i THz, and a supercell that holds that wave vector gives 0.36i THz. So the structure may distort when cold, and values that hang on the lowest modes are unsure.
In S1686 85% of the rms force at 100 K isn't harmonic, so its values at that temperature and above are rough.
No separate long-range electric term is added to the phonons, so the splitting of longitudinal from transverse optical modes is missing at Γ and rough near it.
The potential has no spins, and magnetic scattering is left out.
Ordinary hydrogen scatters mostly incoherently, so a measured spectrum would follow its own motion instead.

Wall time and hardware
The phonons, the pair distributions and the neutron spectra together, in the learned potential, for S1686 (18 atoms in the cell): 20 s on one H100 and 20 CPU cores, both shared with up to five other calculations.
